# Adsorption by DFT for CoRe3: CoRe6Au

Its self-consistent runs, the preliminary ones and those for corrections included. Energies and band edges depend on the cutoff and k-points, and different programs and functionals share no zero. A gap that is reported also takes in k-points off these meshes
| Program | Functional | Cutoff (eV) | Cell | Å³/atom | k-points | Energy (eV) | Band edges on its mesh (eV) | Pressure (GPa) | Largest force (eV/Å) |
| --- | --- | --- | --- | --- | --- | --- | --- | --- | --- |
| Our DFT code | r2scan+rvv10 | 500 | Re6Co2 | 13.419 | 20 | −75529.44877 |  | −0.245 | 0.0110 |
| Our DFT code | r2scan+rvv10 | 500 | Re6Co2 | 13.405 | 40 | −75529.48512 |  | 0.011 | 0.0015 |
| Our DFT code | r2scan+rvv10 | 500 | Re6Co2 | 13.405 | 84 | −75529.48376 |  | 0.049 | 0.0011 |
| Our DFT code | r2scan+rvv10 | 500 | Co4Re12 | 32.145 | 20 | −151048.89677 |  | −2.182 | 0.0143 |
| Our DFT code | r2scan+rvv10 | 500 | Co8Re24H1 | 31.171 | 5 | −302114.34872 |  | −2.056 | 0.2283 |
| Our DFT code | r2scan+rvv10 | 500 | Co8Re24H1 | 31.171 | 5 | −302113.80113 |  | −2.182 | 0.9471 |
| Our DFT code | r2scan+rvv10 | 500 | Co8Re24H1 | 31.171 | 4 | −302114.25861 |  | −2.179 | 0.3614 |
| Our DFT code | r2scan+rvv10 | 500 | Co8Re24H1 | 31.171 | 4 | −302114.34536 |  | −2.007 | 0.2760 |
| Our DFT code | r2scan+rvv10 | 500 | Co8Re24H1 | 31.171 | 5 | −302114.01431 |  | −2.002 | 0.5281 |
| Our DFT code | r2scan+rvv10 | 500 | Co8Re24H1 | 31.171 | 7 | −302114.41913 |  | −1.832 | 0.0967 |
| Our DFT code | r2scan+rvv10 | 500 | Co8Re24H1 | 31.171 | 10 | −302114.41456 |  | −1.988 | 0.0911 |
| Our DFT code | r2scan+rvv10 | 500 | Co8Re24H1 | 31.171 | 7 | −302114.32139 |  | −2.124 | 0.0969 |
| Our DFT code | r2scan+rvv10 | 500 | Co8Re24H1 | 31.171 | 10 | −302114.41455 |  | −1.990 | 0.0905 |
| Our DFT code | r2scan+rvv10 | 500 | Co8Re24H1 | 31.171 | 13 | −302114.49428 |  | −1.885 | 0.0511 |
| Our DFT code | r2scan+rvv10 | 500 | Co8Re24 | 32.145 | 13 | −302097.79349 |  | −2.182 | 0.0148 |
| Our DFT code | r2scan+rvv10 | 500 | H2 | 975.000 | 1 | −31.80144 | −10.7585 0.1427 | 0.000 | 0.0074 |
| Our DFT code | r2scan+rvv10 | 500 | O1H2 | 650.000 | 1 | −599.93116 | −7.5160 −0.2824 | 0.000 | 0.0190 |
